# Local structure and the atoms' vibrations: SrEuCdSe3O9, polymorph S790

The nominal charges in SrEuCdSe3O9 are Sr +2, Eu +2, Cd +2, Se +4 and O -2.

Local structure and the atoms' vibrations of polymorph S790: near contacts, from the learned potential's harmonic phonons
| Pair | Contacts in the primitive cell | Mean length (Å) | Static variance (Å²) | Thermal σ² at 20 K (Å²) | At 300 K | Range of lengths (Å) | Range of σ² at 300 K |
| --- | --- | --- | --- | --- | --- | --- | --- |
| Se–O | 36 | 1.697 | 0.0001 | 0.0017 | 0.0018 | 1.676 to 1.718 | 0.0017 to 0.0019 |
| Sr–O | 30 | 2.634 | 0.0134 | 0.0051 | 0.0131 | 2.432 to 2.860 | 0.0062 to 0.0297 |
| Cd–O | 24 | 2.379 | 0.0099 | 0.0047 | 0.0128 | 2.220 to 2.592 | 0.0056 to 0.0272 |
| Eu–O | 32 | 2.647 | 0.0056 | 0.0048 | 0.0125 | 2.501 to 2.804 | 0.0077 to 0.0231 |

The atoms' vibrations in S790, where β is the reduced partition function ratio for a nominal isotope one unit heavier than the element's mean mass
| Element | Kinetic energy at 300 K (meV) | Mean force constant (N/m) | 1000 ln β per mass unit at 300 K | At 600 K |
| --- | --- | --- | --- | --- |
| O | 53.94 | 224 | 34.50 | 9.61 |
| Se | 47.13 | 607 | 4.04 | 1.12 |
| Sr | 40.28 | 106 | 0.66 | 0.17 |
| Cd | 39.87 | 99 | 0.37 | 0.09 |
| Eu | 39.63 | 104 | 0.22 | 0.05 |

Limits and warnings
The motion is harmonic, so the peaks are symmetric. These values have no error bar of their own.
With the force constants interpolated between the supercell's own wave vectors, S790 has imaginary modes down to 0.26i THz, which are left out of any sum that meets them. At q = (−1/12, 1/12, 1/6) in the conventional cell's reciprocal axes, interpolation gives 0.26i THz, and a supercell that holds that wave vector gives 0.46 THz. So that mode is an artefact of the interpolation.
The potential has no spins, so magnetic order, its heat capacity and its coupling to the lattice are left out.
For Cd in S790 44% of the rms force isn't harmonic at 300 K, so that element's motion is rough from there.
No separate long-range electric term is added to the phonons, so the splitting of longitudinal from transverse optical modes is missing at Γ and rough near it.
Neutrons are strongly absorbed by natural Cd and Eu, and that absorption is left out.

Wall time and hardware
The phonons, the pair distributions and the neutron spectra together, in the learned potential, for S790 (60 atoms in the cell): 44 s on one H100 and 20 CPU cores, both shared with up to five other calculations.
